# Phonons of F1-1 in DFT: CrGaS3O12

Calculated with VASP (r²SCAN+rVV10) and phonopy.

## The displacements

| Run | Atom | Displacement (Å) | Energy above the undisplaced cell (meV) | Restoring force over displacement (eV/Å²) | Electronic steps |
| --- | --- | --- | --- | --- | --- |
| 1 | O 1 | −0.0100 0.0173 0.0000 | 3.44 | 10.770 | 30 |
| 2 | O 1 | 0.0100 0.0173 0.0000 | 6.15 | 24.373 | 30 |
| 3 | O 1 | −0.0093 −0.0054 −0.0169 | 12.80 | 56.904 | 30 |
| 4 | O 4 | −0.0100 0.0173 0.0000 | 11.87 | 51.200 | 31 |
| 5 | O 4 | 0.0100 0.0173 0.0000 | 4.31 | 14.924 | 33 |
| 6 | O 4 | −0.0093 −0.0054 −0.0169 | 3.88 | 12.695 | 30 |
| 7 | O 7 | −0.0100 0.0173 0.0000 | 9.02 | 37.615 | 24 |
| 8 | O 7 | 0.0100 0.0173 0.0000 | 11.35 | 50.332 | 29 |
| 9 | O 7 | −0.0093 −0.0054 −0.0169 | 5.97 | 23.022 | 28 |
| 10 | O 10 | −0.0100 0.0173 0.0000 | 6.46 | 26.394 | 24 |
| 11 | O 10 | 0.0100 0.0173 0.0000 | 4.21 | 13.359 | 30 |
| 12 | O 10 | −0.0093 −0.0054 −0.0169 | 4.84 | 17.607 | 24 |
| 13 | S 25 | −0.0100 0.0173 0.0000 | 16.95 | 78.082 | 31 |
| 14 | S 25 | 0.0100 0.0173 0.0000 | 17.01 | 78.632 | 29 |
| 15 | S 25 | −0.0093 −0.0054 −0.0169 | 17.17 | 80.018 | 31 |
| 16 | Cr 31 | −0.0093 −0.0054 −0.0169 | 6.05 | 23.462 | 30 |
| 17 | Ga 33 | −0.0093 −0.0054 −0.0169 | 4.57 | 16.220 | 33 |
| 18 | O 1 | 0.0100 −0.0173 0.0000 | 3.54 | 10.770 | 31 |
| 19 | O 1 | −0.0100 −0.0173 0.0000 | 6.25 | 24.230 | 29 |
| 20 | O 1 | 0.0093 0.0054 0.0169 | 11.49 | 51.267 | 31 |
| 21 | O 4 | 0.0100 −0.0173 0.0000 | 10.19 | 45.843 | 31 |
| 22 | O 4 | −0.0100 −0.0173 0.0000 | 4.39 | 15.206 | 29 |
| 23 | O 4 | 0.0093 0.0054 0.0169 | 3.82 | 12.516 | 31 |
| 24 | O 7 | 0.0100 −0.0173 0.0000 | 8.02 | 34.336 | 31 |
| 25 | O 7 | −0.0100 −0.0173 0.0000 | 10.54 | 45.809 | 33 |
| 26 | O 7 | 0.0093 0.0054 0.0169 | 5.76 | 22.287 | 29 |
| 27 | O 10 | 0.0100 −0.0173 0.0000 | 6.85 | 26.907 | 32 |
| 28 | O 10 | −0.0100 −0.0173 0.0000 | 3.75 | 13.157 | 30 |
| 29 | O 10 | 0.0093 0.0054 0.0169 | 4.89 | 17.776 | 31 |
| 30 | S 25 | 0.0100 −0.0173 0.0000 | 15.98 | 73.332 | 31 |
| 31 | S 25 | −0.0100 −0.0173 0.0000 | 16.73 | 76.749 | 32 |
| 32 | S 25 | 0.0093 0.0054 0.0169 | 16.25 | 73.811 | 30 |
| 33 | Cr 31 | 0.0093 0.0054 0.0169 | 6.02 | 23.586 | 28 |
| 34 | Ga 33 | 0.0093 0.0054 0.0169 | 4.45 | 16.154 | 31 |

## The run that the report quotes

```
DAV:  25    -0.298242686366E+03    0.53706E-05   -0.24636E-07  7032   0.599E-03    0.106E-02
DAV:  26    -0.298242680733E+03    0.56325E-05   -0.21344E-07  7064   0.753E-03    0.696E-03
DAV:  27    -0.298242677546E+03    0.31873E-05   -0.17033E-07  6912   0.499E-03    0.503E-03
DAV:  28    -0.298242673964E+03    0.35818E-05   -0.15882E-07  6920   0.573E-03    0.273E-03
DAV:  29    -0.298242672611E+03    0.13528E-05   -0.13974E-07  6808   0.440E-03    0.206E-03
DAV:  30    -0.298242670806E+03    0.18058E-05   -0.12711E-07  6904   0.507E-03    0.104E-03
DAV:  31    -0.298242670023E+03    0.78271E-06   -0.11675E-07  6816   0.387E-03
   1 F= -.29824267E+03 E0= -.29824267E+03  d E =-.182419E-51  mag=     6.0000
```

```
  FREE ENERGIE OF THE ION-ELECTRON SYSTEM (eV)
  ---------------------------------------------------
  free  energy   TOTEN  =      -298.24267002 eV

  energy  without entropy=     -298.24267002  energy(sigma->0) =     -298.24267002
 POSITION                                       TOTAL-FORCE (eV/Angst)
 -----------------------------------------------------------------------------------
     -4.78802      5.52462     -4.20972        -0.018327      0.001967      0.019486
     -2.39046      7.03691     -4.20972         0.003209     -0.004670      0.025367
     -0.87312      1.38423     -4.20972         0.002017      0.003776      0.003024
     -4.22216      3.92876     -5.85819         0.008371     -0.000336      0.003540
     -2.53810      1.69212     -5.85819        -0.019636     -0.016462     -0.003140
     -1.29133      8.32489     -5.85819        -0.004132      0.011658      0.005965
     -3.01290      8.13526     -1.95089         0.014482      0.001467     -0.004826
     -1.51310      0.29601     -1.95089        -0.298049     -0.155878     -0.099862
     -3.52559      5.51449     -1.95089         0.003076     -0.013323     -0.003960
      0.19518      3.05334     -0.78459        -0.015040     -0.008985     -0.000537
     -1.47912      5.27719     -0.78459         0.005904      0.014378     -0.001844
      1.28395      5.61524     -0.78459        -0.085229      0.109318     -0.274979
     -1.01290      3.48621     -5.36469        -0.003687      0.021941      0.004993
     -2.51270     11.32547     -5.36469        -0.032114     -0.008634      0.017764
     -0.50021      6.10698     -5.36469         0.041906     -0.014606      0.023728
     -2.54667      6.34428     -6.53099         0.002099     -0.009819      0.005176
     -5.30974      6.00623     -6.53099        -0.015125      0.012844     -0.003174
     -4.22097      8.56813     -6.53099         0.019611     -0.001999     -0.014168
     -1.63534      4.58456     -3.10585         0.043528      0.010253     -0.043374
     -3.15268     10.23724     -3.10585        -0.012304      0.042774     -0.046927
      0.76222      6.09685     -3.10585        -0.261753     -0.325763     -0.742547
      0.19637      7.69271     -1.45739        -0.043001     -0.088583     -0.135824
     -1.48769      9.92935     -1.45739         0.020204      0.016437      0.002164
     -2.73446      3.29659     -1.45739         0.005682     -0.022730      0.000296
      1.17185      6.66166     -1.83695         0.729157      0.497141      1.338220
     -2.33858      4.66226     -1.82007        -0.035403      0.011666      0.044314
     -2.86835      9.58936     -1.82007        -0.007074     -0.024058      0.052698
     -1.68722      6.95921     -5.49550        -0.044865      0.011841     -0.033820
     -1.15745      2.03211     -5.49550         0.007942      0.001551     -0.004977
     -5.20694      4.95445     -5.49550         0.035779     -0.005293     -0.029721
      0.00000      9.29718     -0.32066         0.013323     -0.011415     -0.006091
     -4.02580      2.32430     -6.99491         0.038813      0.032129     -0.047414
      0.00000      4.64859     -4.16714        -0.045413     -0.094600     -0.097221
     -4.02580      6.97288     -3.14843        -0.053948      0.006016      0.047670
 -----------------------------------------------------------------------------------
    total drift:                                0.000097     -0.000088      0.000117
```

## Frequencies at the wave vectors that the supercell holds, in THz
